# Local structure and the atoms' vibrations: K6Rb6Tl6Hg7Au7F32, polymorph S73

The nominal charges in K6Rb6Tl6Hg7Au7F32 are K +1, Rb +1, Tl +1, Hg +1, Au +1 and F -1.

Local structure and the atoms' vibrations of polymorph S73: near contacts, from the learned potential's harmonic phonons
| Pair | Contacts in the primitive cell | Mean length (Å) | Static variance (Å²) | Thermal σ² at 20 K (Å²) | At 300 K | Range of lengths (Å) | Range of σ² at 300 K |
| --- | --- | --- | --- | --- | --- | --- | --- |
| K–F | 38 | 2.680 | 0.0204 | 0.0078 | 0.0275 | 2.465 to 3.074 | 0.0095 to 0.0807 |
| Rb–F from 2.66 Å | 40 | 2.833 | 0.0113 | 0.0073 | 0.0277 | 2.657 to 3.095 | 0.0127 to 0.0660 |
| Rb–F from 3.34 Å | 3 | 3.381 | 0.0020 | 0.0151 | 0.1138 | 3.338 to 3.443 | 0.0800 to 0.1755 |
| Au–F | 1 | 2.164 | 0.0000 | 0.0031 | 0.0056 | 2.164 to 2.164 | 0.0056 to 0.0056 |
| Hg–F | 23 | 2.349 | 0.0299 | 0.0046 | 0.0147 | 2.107 to 2.769 | 0.0035 to 0.0679 |
| Tl–F | 28 | 2.276 | 0.0380 | 0.0036 | 0.0093 | 2.101 to 2.820 | 0.0031 to 0.0378 |
| Au–Au | 17 | 2.867 | 0.0279 | 0.0020 | 0.0128 | 2.668 to 3.216 | 0.0044 to 0.0407 |
| Hg–Au | 21 | 2.876 | 0.0368 | 0.0022 | 0.0150 | 2.655 to 3.365 | 0.0046 to 0.0434 |
| Tl–Au | 6 | 2.779 | 0.0087 | 0.0017 | 0.0094 | 2.667 to 2.913 | 0.0044 to 0.0161 |

The atoms' vibrations in S73, where β is the reduced partition function ratio for a nominal isotope one unit heavier than the element's mean mass
| Element | Kinetic energy at 300 K (meV) | Mean force constant (N/m) | 1000 ln β per mass unit at 300 K | At 600 K |
| --- | --- | --- | --- | --- |
| F | 43.30 | 71 | 8.75 | 2.25 |
| K | 40.36 | 50 | 1.53 | 0.39 |
| Rb | 39.43 | 45 | 0.29 | 0.07 |
| Au | 39.58 | 127 | 0.16 | 0.04 |
| Hg | 39.63 | 139 | 0.16 | 0.04 |
| Tl | 40.04 | 212 | 0.24 | 0.06 |

Limits and warnings
The motion is harmonic, so the peaks are symmetric. These values have no error bar of their own.
In S73 46% of the rms force at 300 K isn't harmonic, so its values at that temperature and above are rough.
No separate long-range electric term is added to the phonons, so the splitting of longitudinal from transverse optical modes is missing at Γ and rough near it.
The K–F shell has no clear end, as the next distance after 3.074 Å is 3.300 Å.
The Rb–F shell has no clear end, as the next distance after 3.443 Å is 3.705 Å.
The Hg–F shell has no clear end, as the next distance after 2.769 Å is 2.978 Å.
The Tl–F shell has no clear end, as the next distance after 2.820 Å is 2.963 Å.
The Hg–Au shell has no clear end, as the next distance after 3.365 Å is 3.548 Å.
Neutrons are strongly absorbed by natural Hg, and that absorption is left out.

Wall time and hardware
The phonons, the pair distributions and the neutron spectra together, in the learned potential, for S73 (64 atoms in the cell): 132 s on one H100 and 20 CPU cores, both shared with up to five other calculations.
